# More states and competing phases in DFT: Si3Ge3C10Se2S2N20F20

DFT here is VASP in r²SCAN+rVV10.

S4098, as DFT relaxed it:
P1; a 6.538, b 9.531, c 11.430, α 76.9, β 89.4, γ 75.6
Si 0.271 0.890 0.950
Si 0.945 0.958 0.637
Si 0.857 0.100 0.340
Ge 0.963 0.384 0.470
Ge 0.481 0.139 0.890
Ge 0.393 0.736 0.253
C 0.002 0.787 0.136
C 0.125 0.646 0.679
C 0.630 0.839 0.067
C 0.753 0.731 0.626
C 0.364 0.807 0.605
C 0.624 0.426 0.310
C 0.849 0.995 0.984
C 0.583 0.967 0.507
C 0.808 0.591 0.187
C 0.197 0.070 0.489
Se 0.462 0.266 0.458
Se 0.540 0.509 0.731
S 0.182 0.472 0.121
S 0.003 0.213 0.888
N 0.022 0.908 0.045
N 0.172 0.785 0.630
N 0.436 0.399 0.311
N 0.657 0.971 0.003
N 0.756 0.868 0.563
N 0.970 0.479 0.185
N 0.220 0.091 0.925
N 0.382 0.948 0.540
N 0.633 0.570 0.242
N 0.831 0.116 0.894
N 0.016 0.039 0.486
N 0.137 0.709 0.216
N 0.263 0.525 0.732
N 0.607 0.084 0.428
N 0.808 0.741 0.129
N 0.918 0.631 0.678
N 0.212 0.209 0.457
N 0.449 0.808 0.073
N 0.551 0.702 0.638
N 0.786 0.323 0.375
F 0.192 0.764 0.907
F 0.538 0.460 0.585
F 0.694 0.179 0.222
F 0.873 0.870 0.767
F 0.180 0.464 0.476
F 0.258 0.301 0.138
F 0.450 0.900 0.847
F 0.809 0.570 0.443
F 0.946 0.270 0.010
F 0.114 0.020 0.707
F 0.373 0.685 0.407
F 0.460 0.295 0.946
F 0.749 0.104 0.635
F 0.889 0.929 0.325
F 0.099 0.504 0.984
F 0.443 0.207 0.739
F 0.461 0.898 0.266
F 0.544 0.587 0.865
F 0.943 0.320 0.622
F 0.061 0.132 0.267
Si has 5 or 6 N/F at 1.59–1.96 Å; Ge has 4 or 5 N/F at 1.70–2.07 Å; Se has 3 or 4 N/F at 1.78–1.93 Å; C has 3 N at 1.25–1.47 Å; S has 3 N/F at 1.54–1.62 Å.

The relaxation of S4098 on the coarser k-mesh, printed by the script:
step   energy/eV  volume/Å³  force/(eV/Å)  pressure/GPa  cycles
   1  -502.28115    690.182        0.8423         1.715      11
   2  -502.29468    680.066        0.8796          2.15      10
   3  -502.43621    677.257        0.2129        -0.145      12
   4  -502.43753    675.633        0.1302        -0.262      11
   5  -502.45609     674.59        0.0729        -0.032      12
   6  -502.44911    670.831        0.1298         0.109      11
   7  -502.46122    673.715         0.054        -0.036      12
   8    -502.461    672.767        0.0889         -0.03      12
   9  -502.46344    672.397        0.0244        -0.117      13
  10  -502.45932    668.034        0.0923         0.125      10
  11   -502.4642    671.099        0.0361         0.013      12

VASP's OSZICAR for S4098, on the final 4×3×2 k-mesh:
       N       E                     dE             d eps       ncg     rms          rms(c)
DAV:   1    -0.502556366881E+03   -0.50256E+03   -0.97338E+00 10050   0.204E+01    0.415E+00
DAV:   2    -0.502497803251E+03    0.58564E-01   -0.87301E-01 10750   0.547E+00    0.353E+00
DAV:   3    -0.502477667001E+03    0.20136E-01   -0.15534E-01 11090   0.238E+00    0.180E+00
DAV:   4    -0.502478097586E+03   -0.43058E-03   -0.44676E-02 11110   0.150E+00    0.650E-01
DAV:   5    -0.502477199713E+03    0.89787E-03   -0.46090E-03 11260   0.494E-01    0.165E-01
DAV:   6    -0.502477113644E+03    0.86070E-04   -0.26680E-03 11570   0.274E-01    0.143E-01
DAV:   7    -0.502477128636E+03   -0.14993E-04   -0.44966E-04 10880   0.107E-01    0.147E-01
DAV:   8    -0.502477128080E+03    0.55617E-06   -0.18491E-05  5600   0.238E-02
   1 F= -.50247713E+03 E0= -.50247713E+03  d E =-.396218E-27

S5, as DFT relaxed it:
P1; a 6.454, b 8.346, c 19.587, α 91.9, β 92.1, γ 103.0
Si 0.204 0.525 0.097
Si 0.536 0.607 0.577
Si 0.705 0.220 0.965
Ge 0.771 0.778 0.212
Ge 0.319 0.409 0.785
Ge 0.129 0.492 0.381
C 0.180 0.194 0.664
C 0.123 0.268 0.723
C 0.573 0.173 0.654
C 0.902 0.256 0.725
C 0.133 0.802 0.305
C 0.945 0.701 0.283
C 0.790 0.186 0.665
C 0.192 0.965 0.280
C 0.385 0.177 0.653
C 0.830 0.309 0.841
Se 0.829 0.489 0.310
Se 0.335 0.754 0.371
S 0.064 0.044 0.221
S 0.961 0.124 0.609
N 0.173 0.792 0.543
N 0.847 0.319 0.902
N 0.467 0.878 0.762
N 0.119 0.898 0.878
N 0.403 0.130 0.471
N 0.713 0.742 0.957
N 0.001 0.774 0.532
N 0.645 0.659 0.913
N 0.835 0.120 0.385
N 0.203 0.885 0.052
N 0.436 0.255 0.494
N 0.231 0.017 0.042
N 0.011 0.665 0.706
N 0.080 0.009 0.858
N 0.848 0.002 0.406
N 0.593 0.201 0.154
N 0.610 0.925 0.795
N 0.734 0.303 0.151
N 0.968 0.784 0.713
N 0.802 0.308 0.779
F 0.018 0.506 0.041
F 0.065 0.441 0.464
F 0.578 0.334 0.002
F 0.601 0.781 0.613
F 0.262 0.339 0.361
F 0.218 0.351 0.120
F 0.418 0.315 0.852
F 0.315 0.515 0.600
F 0.811 0.784 0.126
F 0.569 0.595 0.207
F 0.528 0.526 0.744
F 0.522 0.627 0.497
F 0.417 0.610 0.065
F 0.604 0.904 0.237
F 0.543 0.061 0.936
F 0.209 0.553 0.826
F 0.156 0.629 0.160
F 0.368 0.058 0.310
F 0.857 0.164 0.019
F 0.709 0.508 0.593
Si has 4 N/F at 1.56–1.69 Å; Ge has 2 or 3 F at 1.71–1.77 Å; C has 0 to 2 N/F at 1.21–1.37 Å; C–S contacts of 1.63–1.73 Å; C–C contacts of 1.22–1.44 Å; C–Se contacts of 1.86–1.91 Å; N–N contacts of 1.10 Å; Se–C contacts of 1.86–1.91 Å.

The relaxation of S5 on the coarser k-mesh, printed by the script:
step   energy/eV  volume/Å³  force/(eV/Å)  pressure/GPa  cycles
   1  -512.26113   1080.471        0.6865         0.491      10
   2  -512.28574   1059.502         0.708         0.671      13
   3   -512.3867   1041.162        0.2814         0.327      11
   4  -512.39804    1036.36        0.1608        -0.216      11
   5  -512.41377   1035.761        0.0813        -0.094      12
   6  -512.41497   1034.891        0.0791        -0.036      12
   7   -512.4185   1029.993        0.0432         0.001      11
   8  -512.41904    1030.83        0.0522        -0.085      12
   9  -512.42157    1031.63        0.0344        -0.125      12
  10  -512.41797   1023.326        0.0448         0.049      10
  11  -512.42126   1026.455        0.0373        -0.037      12
  12  -512.60663   1026.455        0.8621        -0.019      12
  13  -512.59973   1047.104        0.8806         -0.18      15
  14   -512.6206   1028.441        0.1216         0.022      10
  15  -512.62137   1035.874        0.1064        -0.062      12
  16  -512.62277   1030.858        0.0251        -0.036      12
  17   -512.6206   1022.599        0.0521         0.042      11
  18  -512.62223   1026.332        0.0193        -0.007      12

VASP's OSZICAR for S5, on the final 4×3×2 k-mesh:
       N       E                     dE             d eps       ncg     rms          rms(c)
DAV:   1    -0.512690938064E+03   -0.51269E+03   -0.91586E+00 10470   0.195E+01    0.415E+00
DAV:   2    -0.512632111399E+03    0.58827E-01   -0.73712E-01 11430   0.596E+00    0.370E+00
DAV:   3    -0.512625615607E+03    0.64958E-02   -0.90567E-02 11415   0.149E+00    0.236E+00
DAV:   4    -0.512623332499E+03    0.22831E-02   -0.17612E-02 11520   0.878E-01    0.478E-01
DAV:   5    -0.512622676913E+03    0.65559E-03   -0.50146E-03 11730   0.380E-01    0.124E-01
DAV:   6    -0.512622503538E+03    0.17337E-03   -0.13710E-03 11715   0.175E-01    0.960E-02
DAV:   7    -0.512622380506E+03    0.12303E-03   -0.16400E-04 11745   0.106E-01    0.597E-02
DAV:   8    -0.512622243381E+03    0.13712E-03   -0.79185E-05  8985   0.122E-01    0.169E-02
DAV:   9    -0.512622246013E+03   -0.26318E-05   -0.16433E-04 10110   0.511E-02
   1 F= -.51262225E+03 E0= -.51262225E+03  d E =-.181369E-13

S9, as DFT relaxed it:
P1; a 6.444, b 8.383, c 19.591, α 88.9, β 85.7, γ 79.8
Si 0.191 0.530 0.911
Si 0.559 0.328 0.425
Si 0.719 0.827 0.037
Ge 0.754 0.286 0.806
Ge 0.325 0.577 0.204
Ge 0.048 0.511 0.592
C 0.201 0.716 0.339
C 0.138 0.678 0.276
C 0.595 0.733 0.352
C 0.917 0.693 0.275
C 0.107 0.257 0.704
C 0.921 0.354 0.725
C 0.810 0.729 0.340
C 0.168 0.105 0.739
C 0.407 0.726 0.352
C 0.838 0.699 0.158
Se 0.791 0.543 0.684
Se 0.297 0.298 0.629
S 0.044 0.034 0.805
S 0.986 0.757 0.399
N 0.153 0.145 0.466
N 0.853 0.714 0.096
N 0.629 0.095 0.279
N 0.130 0.099 0.115
N 0.505 0.839 0.520
N 0.741 0.288 0.045
N 0.051 0.065 0.491
N 0.649 0.385 0.077
N 0.809 0.959 0.655
N 0.239 0.133 0.948
N 0.625 0.765 0.550
N 0.395 0.055 0.942
N 0.090 0.263 0.281
N 0.073 0.009 0.150
N 0.793 0.078 0.630
N 0.614 0.811 0.828
N 0.596 0.056 0.228
N 0.757 0.741 0.848
N 0.096 0.140 0.302
N 0.810 0.676 0.219
F 0.995 0.545 0.964
F 0.949 0.470 0.516
F 0.578 0.727 0.000
F 0.610 0.146 0.446
F 0.145 0.686 0.570
F 0.229 0.703 0.888
F 0.416 0.711 0.146
F 0.385 0.355 0.372
F 0.793 0.290 0.891
F 0.562 0.465 0.807
F 0.535 0.445 0.232
F 0.473 0.431 0.490
F 0.388 0.437 0.945
F 0.580 0.159 0.788
F 0.573 0.979 0.071
F 0.202 0.461 0.154
F 0.144 0.436 0.847
F 0.341 0.013 0.710
F 0.879 0.888 0.982
F 0.766 0.381 0.393
Si has 4 N/F at 1.56–1.68 Å; Ge has 2 or 3 F at 1.71–1.77 Å; C has 0 to 2 N/F at 1.20–1.36 Å; C–S contacts of 1.63–1.73 Å; C–C contacts of 1.22–1.44 Å; C–Se contacts of 1.86–1.92 Å; N–N contacts of 1.10 Å; Se–C contacts of 1.86–1.92 Å.

The relaxation of S9 on the coarser k-mesh, printed by the script:
step   energy/eV  volume/Å³  force/(eV/Å)  pressure/GPa  cycles
   1  -512.13777   1094.019         0.689         0.505      12
   2  -512.15846   1072.266        0.7159         0.689      13
   3  -512.26351   1058.133        0.2697         0.287      12
   4  -512.27424   1043.778        0.1794        -0.102      11
   5  -512.28586   1049.777        0.0663        -0.105      12
   6  -512.28533   1053.812        0.0965        -0.048      13
   7   -512.2918   1049.288        0.0747        -0.029      11
   8   -512.2914   1045.618        0.1154        -0.041      11
   9  -512.29393   1043.874        0.1459        -0.102      11
  10  -512.28826   1029.186         0.334         0.029      11
  11  -512.29632   1038.402        0.1375        -0.048      12
  12  -512.29797   1037.092        0.2697        -0.066      11
  13  -512.29886   1037.062        0.3432        -0.046      11
  14  -512.30098   1041.507        0.1028        -0.063      11
  15  -512.30219   1040.377        0.1449        -0.079      12
  16  -512.30126   1035.913        0.1122        -0.017      11
  17  -512.30271   1036.267        0.1467        -0.068      12
  18   -512.3035   1036.038        0.0401        -0.059      12
  19  -512.48525   1036.038        0.8597        -0.024      11
  20  -512.46997   1015.437        0.8511         0.217      11
  21  -512.49967   1039.174        0.1082        -0.023      13
  22  -512.50055   1041.319        0.0686        -0.075      12
  23  -512.50094   1038.531        0.0286        -0.015      13

VASP's OSZICAR for S9, on the final 4×3×2 k-mesh:
       N       E                     dE             d eps       ncg     rms          rms(c)
DAV:   1    -0.512565053744E+03   -0.51257E+03   -0.91354E+00 10380   0.191E+01    0.414E+00
DAV:   2    -0.512511402369E+03    0.53651E-01   -0.77008E-01 11385   0.593E+00    0.369E+00
DAV:   3    -0.512504510750E+03    0.68916E-02   -0.92367E-02 11505   0.153E+00    0.233E+00
DAV:   4    -0.512502232237E+03    0.22785E-02   -0.17819E-02 11550   0.958E-01    0.519E-01
DAV:   5    -0.512501420612E+03    0.81163E-03   -0.53406E-03 11610   0.444E-01    0.117E-01
DAV:   6    -0.512501206488E+03    0.21412E-03   -0.16132E-03 11655   0.216E-01    0.955E-02
DAV:   7    -0.512501085427E+03    0.12106E-03   -0.22334E-04 11640   0.105E-01    0.636E-02
DAV:   8    -0.512500955647E+03    0.12978E-03   -0.60211E-05  8610   0.999E-02    0.152E-02
DAV:   9    -0.512500932200E+03    0.23447E-04   -0.16571E-04 10020   0.564E-02    0.125E-02
DAV:  10    -0.512500919148E+03    0.13051E-04   -0.15925E-05  5670   0.362E-02
   1 F= -.51250092E+03 E0= -.51250092E+03  d E =-.125068E-13

S11, as DFT relaxed it:
P1; a 6.454, b 8.407, c 19.245, α 90.1, β 93.0, γ 102.8
Si 0.194 0.536 0.091
Si 0.544 0.597 0.576
Si 0.719 0.202 0.968
Ge 0.759 0.797 0.208
Ge 0.329 0.385 0.782
Ge 0.133 0.508 0.380
C 0.184 0.179 0.660
C 0.129 0.249 0.720
C 0.577 0.158 0.650
C 0.909 0.238 0.723
C 0.125 0.821 0.303
C 0.936 0.721 0.282
C 0.794 0.171 0.662
C 0.181 0.983 0.276
C 0.389 0.162 0.649
C 0.841 0.286 0.840
Se 0.823 0.510 0.312
Se 0.333 0.771 0.370
S 0.048 0.063 0.216
S 0.963 0.113 0.604
N 0.181 0.788 0.543
N 0.859 0.295 0.903
N 0.481 0.856 0.760
N 0.144 0.874 0.876
N 0.351 0.151 0.476
N 0.715 0.712 0.950
N 0.008 0.766 0.533
N 0.660 0.628 0.906
N 0.847 0.131 0.383
N 0.182 0.913 0.041
N 0.503 0.239 0.472
N 0.307 0.004 0.068
N 0.014 0.652 0.706
N 0.091 0.987 0.863
N 0.845 0.011 0.405
N 0.594 0.252 0.174
N 0.618 0.909 0.795
N 0.736 0.321 0.150
N 0.980 0.772 0.715
N 0.811 0.288 0.777
F 0.007 0.512 0.034
F 0.084 0.446 0.465
F 0.583 0.314 0.000
F 0.611 0.768 0.612
F 0.267 0.363 0.355
F 0.228 0.366 0.116
F 0.429 0.286 0.850
F 0.321 0.506 0.600
F 0.802 0.802 0.121
F 0.559 0.615 0.205
F 0.535 0.504 0.740
F 0.528 0.620 0.495
F 0.399 0.636 0.060
F 0.588 0.920 0.230
F 0.565 0.038 0.943
F 0.221 0.525 0.824
F 0.134 0.631 0.155
F 0.356 0.075 0.306
F 0.876 0.160 0.027
F 0.713 0.494 0.593
Si has 4 N/F at 1.56–1.68 Å; Ge has 2 or 3 F at 1.71–1.77 Å; C has 0 to 2 N/F at 1.21–1.37 Å; C–C contacts of 1.22–1.44 Å; C–S contacts of 1.63–1.73 Å; C–Se contacts of 1.86–1.91 Å; N–N contacts of 1.10 Å; Se–C contacts of 1.86–1.91 Å.

The relaxation of S11 on the coarser k-mesh, printed by the script:
step   energy/eV  volume/Å³  force/(eV/Å)  pressure/GPa  cycles
   1  -512.12317   1096.755         0.696         0.496      10
   2  -512.14427   1074.948        0.7187         0.694      13
   3  -512.24561   1059.477        0.2978         0.363      10
   4  -512.26402   1052.595        0.1639        -0.149      11
   5  -512.27367     1053.6        0.0766        -0.142      12
   6  -512.27455   1047.183        0.0752         0.038      11
   7  -512.27772   1047.649        0.0514        -0.062      11
   8  -512.27709   1039.466        0.0736         0.014      10
   9  -512.28153   1044.885        0.0633         -0.09      12
  10  -512.28246   1041.957        0.1028         -0.06      12
  11  -512.28391   1040.419        0.1033        -0.086      12
  12  -512.28321   1034.516        0.1836         0.022      10
  13  -512.28641   1038.228        0.1191        -0.043      12
  14  -512.28807   1036.763          0.15        -0.048      11
  15  -512.28864   1036.223        0.0743        -0.023      11
  16  -512.29083     1038.7        0.2264         0.003      11
  17  -512.29307   1039.837        0.2141        -0.086      13
  18  -512.29263   1040.898        0.4362        -0.171      12
  19  -512.29698    1039.25        0.1101        -0.152      12
  20  -512.29369   1030.096         0.186         0.081      10
  21  -512.30011   1032.367        0.1423        -0.052      13
  22  -512.30292   1029.814        0.2208         0.034      11
  23  -512.30777   1027.301        0.4256             0      11
  24  -512.31679   1023.408        0.2782         0.018      12
  25   -512.3282   1020.597        0.2236         -0.02      11
  26  -512.33923   1018.068        0.3028         -0.04      11
  27  -512.34699   1016.892        0.9969        -0.193      12
  28  -512.35301   1015.607        0.6682        -0.166      11
  29  -512.35706   1021.062        0.7077         0.073      13
  30  -512.31336   1019.893        1.5974         -0.12      13
  31  -512.35327   1021.695        1.5334        -0.099      13
  32  -512.37525   1019.816         1.119         -0.05      11
  33  -512.35687   1023.256        2.7954        -0.119      11
  34  -512.36757   1026.269        1.3417        -0.286      11
  35  -512.38434   1023.143        1.9428          0.11      10
  36  -512.39191   1026.208        1.1992        -0.266      11
  37  -512.39645   1024.173        0.7514        -0.099      11
  38  -512.40163   1023.187        0.6186        -0.062      11
  39  -512.40377   1024.128        0.6321        -0.088      11
  40  -512.40743   1023.963        0.4299        -0.112      11
  41  -512.40767   1022.019        0.3692        -0.209      11
  42  -512.59338   1022.019        0.8582         -0.17      12
  43  -512.58267   1001.818        0.8419         0.042      12
  44  -512.61173   1021.639        0.1205         0.015      11
  45  -512.61126   1029.037        0.1364         -0.08      12
  46  -512.61446   1026.336        0.0318        -0.164      12
  47  -512.60159   1008.288        0.3755          0.02      10
  48  -512.61604   1019.141        0.0933        -0.034      12
  49  -512.61745   1019.657        0.0974        -0.095      12
  50  -512.61879    1018.23        0.1902        -0.104      11
  51  -512.61971   1016.237        0.2087        -0.095      11
  52  -512.62079   1015.431          0.06        -0.072      12
  53  -512.62085   1012.705        0.0565        -0.036      11
  54  -512.62086   1011.517          0.08         -0.07      12
  55  -512.61989   1008.705        0.1076        -0.042      11
  56  -512.62085   1009.626        0.0972         0.038      16
  57  -512.40556   1011.517        0.9539          0.04      12
  58   -512.4042   1031.864         0.935        -0.173      14
  59   -512.4206   1020.601        0.2453         -0.01      11
  60  -512.42212   1023.738        0.0907        -0.074      12
  61  -512.42357   1020.791        0.0806        -0.096      12
  62  -512.41659   1006.826        0.2525           0.1      10
  63  -512.42344   1016.658        0.0273        -0.051      12
  64  -512.60972   1016.658        0.8357        -0.034      12
  65  -512.59499    996.443        0.8163          0.21      12
  66  -512.62208   1018.959        0.1183        -0.026      13
  67   -512.6222   1021.732        0.0631        -0.075      12
  68  -512.62307   1019.883        0.0282         -0.14      12
  69  -512.58822    999.738        0.4748          0.08      12
  70  -512.62282   1015.686        0.0631        -0.013      16
  71  -512.62333   1016.803        0.0302         -0.02      13

VASP's OSZICAR for S11, on the final 4×3×2 k-mesh:
       N       E                     dE             d eps       ncg     rms          rms(c)
DAV:   1    -0.512688891830E+03   -0.51269E+03   -0.91540E+00 10455   0.196E+01    0.415E+00
DAV:   2    -0.512632578269E+03    0.56314E-01   -0.74073E-01 11385   0.591E+00    0.371E+00
DAV:   3    -0.512625778034E+03    0.68002E-02   -0.91759E-02 11460   0.150E+00    0.233E+00
DAV:   4    -0.512623664643E+03    0.21134E-02   -0.17796E-02 11670   0.897E-01    0.464E-01
DAV:   5    -0.512623066299E+03    0.59834E-03   -0.48176E-03 11880   0.392E-01    0.125E-01
DAV:   6    -0.512622907317E+03    0.15898E-03   -0.12531E-03 11625   0.169E-01    0.102E-01
DAV:   7    -0.512622790136E+03    0.11718E-03   -0.15520E-04 11745   0.103E-01    0.624E-02
DAV:   8    -0.512622659207E+03    0.13093E-03   -0.68597E-05  8730   0.112E-01    0.141E-02
DAV:   9    -0.512622653649E+03    0.55586E-05   -0.16401E-04  9765   0.499E-02
   1 F= -.51262265E+03 E0= -.51262265E+03  d E =-.295287E-28

S16, as DFT relaxed it:
P1; a 6.593, b 7.756, c 20.604, α 82.0, β 83.9, γ 74.8
Si 0.246 0.714 0.903
Si 0.572 0.829 0.442
Si 0.564 0.791 0.065
Ge 0.814 0.551 0.796
Ge 0.273 0.375 0.180
Ge 0.163 0.891 0.624
C 0.181 0.311 0.319
C 0.096 0.356 0.258
C 0.571 0.313 0.328
C 0.878 0.369 0.258
C 0.181 0.539 0.706
C 0.994 0.650 0.726
C 0.780 0.321 0.319
C 0.241 0.356 0.736
C 0.387 0.307 0.329
C 0.760 0.524 0.153
Se 0.974 0.266 0.384
Se 0.379 0.604 0.639
S 0.894 0.871 0.697
S 0.107 0.258 0.794
N 0.197 0.625 0.476
N 0.742 0.617 0.101
N 0.611 0.875 0.288
N 0.936 0.967 0.119
N 0.580 0.291 0.520
N 0.721 0.268 0.997
N 0.036 0.612 0.477
N 0.620 0.317 0.039
N 0.883 0.287 0.630
N 0.204 0.274 0.959
N 0.497 0.203 0.503
N 0.232 0.155 0.996
N 0.127 0.895 0.298
N 0.992 0.037 0.154
N 0.900 0.424 0.614
N 0.621 0.105 0.864
N 0.678 0.813 0.244
N 0.783 0.019 0.867
N 0.133 0.753 0.315
N 0.768 0.421 0.203
F 0.067 0.696 0.958
F 0.290 0.055 0.633
F 0.398 0.722 0.033
F 0.625 0.645 0.414
F 0.077 0.967 0.546
F 0.305 0.895 0.904
F 0.333 0.581 0.166
F 0.354 0.946 0.420
F 0.857 0.525 0.878
F 0.609 0.749 0.798
F 0.502 0.209 0.182
F 0.562 0.795 0.520
F 0.441 0.550 0.913
F 0.655 0.426 0.773
F 0.446 0.924 0.116
F 0.166 0.361 0.109
F 0.167 0.715 0.834
F 0.425 0.262 0.712
F 0.676 0.897 0.008
F 0.748 0.929 0.418
Si has 4 N/F at 1.56–1.68 Å; Ge has 2 or 3 F at 1.71–1.76 Å; C has 0 to 2 N/F at 1.21–1.36 Å; C–Se contacts of 1.88–1.91 Å; C–C contacts of 1.22–1.44 Å; C–S contacts of 1.63–1.71 Å; N–N contacts of 1.10 Å; Se–C contacts of 1.88–1.91 Å.

The relaxation of S16 on the coarser k-mesh, printed by the script:
step   energy/eV  volume/Å³  force/(eV/Å)  pressure/GPa  cycles
   1  -512.16486   1066.145        0.6839         0.522      12
   2  -512.19013   1044.945        0.6942          0.72      13
   3  -512.30108   1027.408        0.3017         0.348      12
   4  -512.31525   1010.146        0.1598        -0.018      12
   5  -512.32932    1017.38        0.1039        -0.129      13
   6   -512.3333   1019.583        0.1916         -0.09      12
   7  -512.34063   1011.996        0.0512         0.033      10
   8  -512.34125   1013.033        0.0689        -0.102      12
   9  -512.34346   1011.171        0.1138         -0.14      11
  10  -512.33893    998.803        0.1688         0.082      10
  11  -512.34467   1007.059        0.0891        -0.017      12
  12  -512.34524   1005.328        0.1192        -0.088      11
  13  -512.33412    994.075        0.5665        -0.122      11
  14   -512.3461   1001.949         0.041         0.009      12
  15   -512.5373   1001.949        0.8812        -0.036      10
  16  -512.53207   1022.102         0.883        -0.255      12
  17  -512.55378   1008.285        0.1437        -0.011      11
  18  -512.55413   1013.743        0.1066        -0.131      11
  19   -512.5557   1009.192        0.0416        -0.108      11
  20  -512.54828    993.727        0.1737         0.092      11
  21  -512.55623   1003.881        0.0241        -0.023      12

VASP's OSZICAR for S16, on the final 4×3×1 k-mesh:
       N       E                     dE             d eps       ncg     rms          rms(c)
DAV:   1    -0.512617142396E+03   -0.51262E+03   -0.92569E+00  5030   0.199E+01    0.420E+00
DAV:   2    -0.512567218156E+03    0.49924E-01   -0.84199E-01  5320   0.602E+00    0.370E+00
DAV:   3    -0.512558189489E+03    0.90287E-02   -0.11471E-01  5530   0.180E+00    0.227E+00
DAV:   4    -0.512557389064E+03    0.80043E-03   -0.21518E-02  5570   0.120E+00    0.514E-01
DAV:   5    -0.512556538288E+03    0.85078E-03   -0.47349E-03  5610   0.586E-01    0.116E-01
DAV:   6    -0.512556419075E+03    0.11921E-03   -0.19105E-03  5610   0.246E-01    0.909E-02
DAV:   7    -0.512556320543E+03    0.98532E-04   -0.30463E-04  5500   0.113E-01    0.525E-02
DAV:   8    -0.512556221105E+03    0.99439E-04   -0.90545E-05  4430   0.110E-01    0.194E-02
DAV:   9    -0.512556218065E+03    0.30400E-05   -0.15755E-04  4830   0.516E-02
   1 F= -.51255622E+03 E0= -.51255622E+03  d E =-.240253E-12
